# Thermal conductivity of the lattice: Mn5Co3F26, polymorph S55

The nominal charges in Mn5Co3F26 are Mn +4, Co +2 and F -1.

Thermal conductivity of the lattice of polymorph S55, from three-phonon and isotope scattering in the learned potential (phono3py, relaxation times, with the terms between branches)
| T (K) | Mean over directions (W/(m K)) | Share from coherence between branches |
| --- | --- | --- |
| 100 | 6.23 | 2% |
| 200 | 2.88 | 13% |
| 300 | 2.12 | 25% |
| 600 | 1.47 | 47% |
| 900 | 1.26 | 59% |

At 300 K, in W/(m K)
| Mean | Error bar | Along a | Along b | Along c | Mean with 30 nm grains |
| --- | --- | --- | --- | --- | --- |
| 2.1 | ±0.6 | 2.62 | 2.37 | 1.43 | 1.64 |

Sources of the error bar of S55, added in quadrature
| Source | Arithmetic | Change (W/(m K)) |
| --- | --- | --- |
| Mesh, carried on to an endless one | (2.118 − 1.846)/(∛(192/60) − 1) | 0.574 |
| Range of the constants | 1.708 − 1.846 | −0.138 |

Diffusivity κ/C and effusivity √(κC) of S55, from the mean conductivity and the harmonic heat capacity
| T (K) | κ (W/(m K)) | C (MJ/(m³ K)) | Diffusivity (mm²/s) | Effusivity (W √s/(m² K)) |
| --- | --- | --- | --- | --- |
| 100 | 6.23 | 1.24 | 5.04 | 2780 |
| 300 | 2.12 | 2.79 | 0.758 | 2430 |
| 600 | 1.47 | 3.28 | 0.448 | 2190 |

The modes of S55 at 300 K, with medians weighted by the heat carried as particles
| Median frequency (THz) | Speed (km/s) | Lifetime (ps) | Mean free path (nm) |
| --- | --- | --- | --- |
| 1.8 | 2.10 | 5.5 | 11 |

Anharmonicity of S55
| T (K) | Width ÷ frequency, capped at 100%, mean by heat capacity | Heat capacity in overdamped modes | Anharmonic share of the rms force |
| --- | --- | --- | --- |
| 100 | 0.6% | 0.0% | 23% |
| 300 | 2.8% | 0.0% | 29% |
| 600 | 5.7% | 0.0% | 36% |

Limits and warnings
The bar is the mean's alone, and covers the mesh and the range of the third-order constants, but those constants weren't tested against DFT for S55. It doesn't cover the harmonic supercell's size, four-phonon scattering, the shift of frequencies with temperature or defects, which may matter more.
In S55 a coarser mesh changes the value at 300 K by −13%, so it isn't converged to better than that.
This is the lattice's part alone. If it is a metal, as in the DFT that relaxed it, the electrons carry heat too and scatter the phonons, and both are left out.
The potential has no spins, so magnetic order, its heat capacity and its coupling to the lattice are left out.
For Co in S55 43% of the rms force isn't harmonic at 600 K, so that element's motion is rough from there.
No separate long-range electric term is added to the phonons, so the splitting of longitudinal from transverse optical modes is missing at Γ and rough near it.
The values are for a perfect crystal, and assume that the phase survives at each temperature.

Wall time and hardware
The test of anharmonicity, the third-order constants and phono3py's three runs, in the learned potential, for S55 (34 atoms in the cell): 1,685 s on one H100 and 20 CPU cores, both shared with up to five other calculations.


